# The study of a defect in HSE06 for S24: Zn4HI7

Its self-consistent runs, the preliminary ones and those for corrections included. Energies and band edges depend on the cutoff and k-points, and different programs and functionals share no zero. A gap that is reported also takes in k-points off these meshes
| Program | Functional | Cutoff (eV) | Cell | Å³/atom | k-points | Energy (eV) | Band edges on its mesh (eV) | Pressure (GPa) | Largest force (eV/Å) |
| --- | --- | --- | --- | --- | --- | --- | --- | --- | --- |
| Our DFT code | r2scan+rvv10 | 500 | Zn8H2I14 | 35.831 | 7 | −132004.96786 | 3.2025 6.6894 | −0.130 | 0.0225 |
| Our DFT code | r2scan+rvv10 | 500 | Zn8H2I14 | 35.595 | 7 | −132004.97118 | 3.2829 6.7879 | 0.000 | 0.0004 |
| Our DFT code | r2scan+rvv10 | 500 | Zn8H2I14 | 35.595 | 18 | −132004.97297 | 3.2828 6.7879 | −0.001 | 0.0009 |
| Our DFT code | r2scan (the frozen core as stored) | 500 | Zn8H2I14 | 35.595 | 7 | −132044.06330 | 3.2932 6.8318 | 0.636 | 0.0137 |
| Our DFT code | r2scan (the frozen core as stored) | 500 | Zn8H2I14 | 35.595 | 18 | −132044.06499 | 3.2931 6.8318 | 0.635 | 0.0137 |
| Our DFT code | r2scan (the frozen core as stored) | 500 | Zn8H2I14 | 35.595 | 18 | −132044.06499 | 3.2931 6.8318 |  |  |
| Our DFT code | hse06 (the frozen core as stored) | 500 | Zn8H2I14 | 35.595 | 3 | −131843.71431 | 2.9218 7.0415 |  |  |
| Our DFT code | r2scan (the frozen core as stored) | 500 | Zn8H2I14 | 35.595 | 12 | −132044.06488 | 3.2931 6.8318 | 0.635 | 0.0137 |
| VASP | r2scan | 330 | Zn8H2I14 | 35.595 | 12 | −436.26134 |  | 0.542 | 0.0225 |
| VASP | r2scan+rvv10 | 330 | Zn8H2I14 | 35.595 | 12 | −429.59310 |  | −0.000 | 0.0285 |
| Our DFT code | r2scan | 500 | Zn8H2I14 | 35.595 | 7 | −132044.07862 | 3.2940 6.8339 | 0.637 | 0.0135 |
| Our DFT code | r2scan | 500 | Zn8H2I14 | 35.595 | 18 | −132044.08031 | 3.2939 6.8338 | 0.636 | 0.0137 |
| Our DFT code | r2scan | 500 | Zn8H2I14 | 35.595 | 7 | −132044.07862 | 3.2940 6.8339 |  |  |
| Our DFT code | r2scan | 500 | Zn8H2I14 | 35.595 | 10 | −132044.07862 | 3.2940 6.8338 |  |  |

Its other runs
| Program | Run | Functional | Cutoff or basis | Atoms | k-mesh | Charge | Energy (eV) | Levels round the gap (eV) |
| --- | --- | --- | --- | --- | --- | --- | --- | --- |
| VASP | supercell | pbesol | 300 eV | 48 | one point |  | −109.85828 | 0.544 0.693 3.921 3.992 |
| VASP | supercell | pbesol | 300 eV | 48 | one point | -1 | −109.11049 | 0.665 0.789 3.810 3.961 |
| VASP | supercell | pbesol | 300 eV | 48 | one point | -1 | −109.26052 | 0.712 0.780 3.828 4.041 |
| VASP | supercell | pbesol | 300 eV | 48 | one point | +1 | −110.64165 | 0.533 0.593 0.644 3.874 |
| VASP | supercell | pbesol | 300 eV | 48 | one point | +1 | −110.63231 | 0.539 0.609 0.656 3.885 |
| VASP | supercell | pbesol | 300 eV | 48 | one point | +1 | −110.61354 | 0.621 0.634 0.708 3.943 |
| VASP | supercell | pbesol | 300 eV | 48 | one point | +1 | −110.70846 | 0.547 0.656 3.926 4.094; 0.557 0.585 0.712 0.997 |
| VASP | supercell | pbesol | 300 eV | 48 | one point | +3 | −111.75752 | 0.468 0.489 0.530 0.632 |
| VASP | supercell | pbesol | 300 eV | 48 | one point | +3 | −112.71937 | 0.578 0.645 0.708 1.946 |
| VASP | supercell | pbesol | 300 eV | 48 | one point | +3 | −112.07125 | 0.581 0.664 0.689 1.206 |
| VASP | supercell | pbesol | 300 eV | 48 | one point | +3 | −111.84156 | 0.474 0.510 0.640 3.832; 0.456 0.526 0.576 0.656 |
| VASP | supercell | pbesol | 300 eV | 48 | one point |  | −109.99334 | 0.598 0.653 3.861 4.060; 0.600 0.652 0.707 3.867 |
| VASP | supercell | pbesol | 300 eV | 48 | one point |  | −109.98866 | 0.586 0.659 3.867 4.065; 0.598 0.658 0.722 3.872 |
| VASP | supercell | pbesol | 300 eV | 48 | one point |  | −109.99458 | 0.597 0.654 3.865 4.065; 0.600 0.650 0.707 3.871 |
| VASP | supercell | pbesol | 300 eV | 48 | one point | +2 | −111.37052 | 0.523 0.567 0.660 3.932; 0.516 0.537 0.662 1.027 |
| VASP | supercell | pbesol | 300 eV | 48 | one point | +2 | −111.37280 | 0.527 0.576 0.661 3.930; 0.516 0.543 0.663 1.053 |
| VASP | supercell | r2scan+rvv10 | 330 eV | 48 | one point |  | −859.14133 | 0.329 0.481 4.206 4.277 |
| VASP | supercell | r2scan+rvv10 | 330 eV | 48 | one point | -1 | −852.07684 | 0.513 0.576 4.091 4.316 |
| VASP | supercell | r2scan+rvv10 | 330 eV | 48 | one point | +1 | −853.00777 | 0.330 0.397 0.445 4.155 |
| VASP | supercell | r2scan+rvv10 | 330 eV | 48 | one point |  | −852.60635 | 0.364 0.431 4.136 4.339; 0.398 0.447 0.508 4.143 |
| VASP | supercell distorted for a carrier | pbesol | 300 eV | 48 | one point | -1 | −108.49336 | 0.914 1.985 3.818 4.021 |
| VASP | supercell distorted for a carrier | pbesol | 300 eV | 48 | one point | -1 | −108.63669 | 0.825 1.657 3.870 4.020 |
| VASP | supercell distorted for a carrier | pbesol | 300 eV | 48 | one point | -1 | −108.37526 | 1.049 2.201 3.814 3.990 |
| VASP | supercell distorted for a carrier | pbesol | 300 eV | 48 | one point | -1 | −108.56892 | 0.916 1.770 3.834 3.987 |
| VASP | supercell distorted for a carrier | r2scan+rvv10 | 330 eV | 48 | one point | -1 | −851.23264 | 0.849 1.916 4.077 4.253 |
| VASP | supercell distorted for a carrier | r2scan+rvv10 | 330 eV | 48 | one point | -1 | −851.26721 | 0.755 1.800 4.086 4.280 |
| VASP | supercell | pbesol | 300 eV | 48 | one point | -1 | −109.26114 | 0.714 0.777 3.828 4.042 |
| VASP | supercell | pbesol | 300 eV | 48 | one point | -1 | −109.26098 | 0.714 0.778 3.830 4.044 |
| VASP | supercell | pbesol | 300 eV | 48 | one point |  | −109.85305 | 0.548 0.698 3.916 3.990 |
| VASP | supercell | hse06 | 330 eV | 48 | one point | -1 | −122.99049 | 0.119 0.181 4.383 4.599 |
| VASP | supercell | hse06 | 330 eV | 48 | one point |  | −123.35108 | −0.067 0.086 4.484 4.569 |
| VASP | supercell | hse06 | 330 eV | 48 | one point |  | −123.51258 | 0.009 0.119 4.489 4.649; 0.011 0.124 1.167 4.491 |
